# More states and competing phases in DFT: ZnCr2CuI2Br8

DFT here is VASP in r²SCAN+rVV10.

S2, as DFT relaxed it:
P1; a 7.556, b 10.039, c 11.631, α 65.0, β 84.8, γ 86.7
Zn 0.729 0.399 0.204
Zn 0.231 0.181 0.860
Cr 0.982 0.292 0.528
Cr 0.891 0.897 0.620
Cr 0.477 0.295 0.030
Cr 0.073 0.686 0.435
Cu 0.358 0.886 0.138
Cu 0.592 0.685 0.931
I 0.381 0.829 0.376
I 0.581 0.754 0.688
I 0.653 0.036 0.076
I 0.884 0.829 0.871
Br 0.331 0.932 0.912
Br 0.163 0.058 0.575
Br 0.959 0.251 0.760
Br 0.714 0.137 0.572
Br 0.614 0.642 0.158
Br 0.779 0.409 0.985
Br 0.005 0.336 0.297
Br 0.801 0.526 0.482
Br 0.889 0.918 0.397
Br 0.482 0.238 0.265
Br 0.179 0.175 0.076
Br 0.086 0.746 0.203
Br 0.073 0.664 0.659
Br 0.250 0.447 0.485
Br 0.472 0.348 0.796
Br 0.322 0.539 0.986
Zn has 4 Br at 2.37–2.50 Å; Cr has 6 I/Br at 2.50–2.72 Å; Cu has 4 or 5 I/Br at 2.44–2.88 Å.

The relaxation of S2 on the coarser k-mesh, printed by the script:
step   energy/eV  volume/Å³  force/(eV/Å)  pressure/GPa  cycles
   1   -433.2336    780.887        0.1487         0.676      21
   2  -433.24848    796.595        0.1454         0.312      17
   3  -433.25939    791.889        0.1069         0.056      14
   4  -433.26534    795.415        0.0851        -0.021      13
   5  -433.26858    796.004        0.0192         0.013      14

VASP's OSZICAR for S2, on the final 3×3×2 k-mesh:
       N       E                     dE             d eps       ncg     rms          rms(c)
DAV:   1     0.439174657929E+04    0.43917E+04   -0.92103E+04  6656   0.198E+03
DAV:   2     0.763814584891E+03   -0.36279E+04   -0.34279E+04  8816   0.813E+02
DAV:   3    -0.263935810563E+03   -0.10278E+04   -0.96432E+03 11168   0.492E+02
DAV:   4    -0.468739980024E+03   -0.20480E+03   -0.19387E+03 12480   0.292E+02
DAV:   5    -0.504429955612E+03   -0.35690E+02   -0.34461E+02 12480   0.144E+02
DAV:   6    -0.510751252935E+03   -0.63213E+01   -0.61279E+01 12480   0.749E+01    0.418E+01
DAV:   7    -0.429818941274E+03    0.80932E+02   -0.10009E+02 11728   0.107E+02    0.205E+01
DAV:   8    -0.432102422281E+03   -0.22835E+01   -0.16975E+01 12456   0.369E+01    0.192E+01
DAV:   9    -0.432823893432E+03   -0.72147E+00   -0.38840E+00 11864   0.194E+01    0.138E+01
DAV:  10    -0.433114866524E+03   -0.29097E+00   -0.16374E+00 12000   0.127E+01    0.801E+00
DAV:  11    -0.433145786111E+03   -0.30920E-01   -0.11055E+00 12304   0.864E+00    0.387E+00
DAV:  12    -0.433276167695E+03   -0.13038E+00   -0.39685E-01 10936   0.775E+00    0.128E+00
DAV:  13    -0.433280737396E+03   -0.45697E-02   -0.48771E-02 12384   0.180E+00    0.968E-01
DAV:  14    -0.433279663819E+03    0.10736E-02   -0.14408E-02 12232   0.954E-01    0.577E-01
DAV:  15    -0.433279411318E+03    0.25250E-03   -0.76308E-03 11768   0.714E-01    0.207E-01
DAV:  16    -0.433279699031E+03   -0.28771E-03   -0.18278E-03 12440   0.342E-01    0.804E-02
DAV:  17    -0.433279742747E+03   -0.43717E-04   -0.24096E-04 10872   0.174E-01    0.578E-02
DAV:  18    -0.433279726011E+03    0.16736E-04   -0.91791E-05  9520   0.648E-02    0.367E-02
DAV:  19    -0.433279715565E+03    0.10446E-04   -0.42282E-05  7120   0.823E-02    0.168E-02
DAV:  20    -0.433279714558E+03    0.10071E-05   -0.11726E-05  5312   0.502E-02
   1 F= -.43327971E+03 E0= -.43327971E+03  d E =-.115560E-24  mag=    13.9996

S3, as DFT relaxed it:
P1; a 7.517, b 10.028, c 11.588, α 65.4, β 85.1, γ 87.1
Zn 0.730 0.176 0.361
Zn 0.229 0.401 0.702
Cr 0.391 0.899 0.118
Cr 0.979 0.282 0.534
Cr 0.580 0.687 0.935
Cr 0.484 0.293 0.028
Cu 0.866 0.890 0.638
Cu 0.092 0.691 0.429
I 0.382 0.838 0.368
I 0.800 0.538 0.488
I 0.893 0.827 0.879
I 0.079 0.754 0.186
Br 0.395 0.918 0.894
Br 0.136 0.039 0.577
Br 0.989 0.231 0.767
Br 0.677 0.162 0.580
Br 0.596 0.746 0.703
Br 0.573 0.666 0.159
Br 0.755 0.447 0.986
Br 0.976 0.339 0.298
Br 0.838 0.931 0.409
Br 0.665 0.059 0.075
Br 0.458 0.253 0.260
Br 0.213 0.138 0.070
Br 0.123 0.645 0.658
Br 0.278 0.403 0.486
Br 0.506 0.334 0.797
Br 0.305 0.527 0.980
Zn has 4 Br at 2.37–2.49 Å; Cr has 6 I/Br at 2.50–2.71 Å; Cu has 4 or 5 I/Br at 2.43–2.86 Å.

The relaxation of S3 on the coarser k-mesh, printed by the script:
step   energy/eV  volume/Å³  force/(eV/Å)  pressure/GPa  cycles
   1   -433.3153    781.752        0.1342         0.615      24
   2  -433.31893    797.477        0.1758         0.275      13
   3  -433.33388    795.037        0.1146        -0.054      14
   4  -433.34018    791.458        0.0252          0.01      14

VASP's OSZICAR for S3, on the final 3×3×2 k-mesh:
       N       E                     dE             d eps       ncg     rms          rms(c)
DAV:   1     0.435656056265E+04    0.43566E+04   -0.92323E+04  6808   0.199E+03
DAV:   2     0.750895403915E+03   -0.36057E+04   -0.34039E+04  8800   0.815E+02
DAV:   3    -0.263886660862E+03   -0.10148E+04   -0.95269E+03 11056   0.488E+02
DAV:   4    -0.468426603075E+03   -0.20454E+03   -0.19351E+03 12480   0.291E+02
DAV:   5    -0.504405731349E+03   -0.35979E+02   -0.34721E+02 12480   0.146E+02
DAV:   6    -0.510802915755E+03   -0.63972E+01   -0.62056E+01 12480   0.749E+01    0.417E+01
DAV:   7    -0.429878036727E+03    0.80925E+02   -0.98939E+01 11696   0.107E+02    0.203E+01
DAV:   8    -0.432106275303E+03   -0.22282E+01   -0.16918E+01 12448   0.365E+01    0.187E+01
DAV:   9    -0.432727535003E+03   -0.62126E+00   -0.38100E+00 11512   0.202E+01    0.135E+01
DAV:  10    -0.433071525171E+03   -0.34399E+00   -0.23801E+00 12000   0.115E+01    0.886E+00
DAV:  11    -0.433165888935E+03   -0.94364E-01   -0.28784E+00 10872   0.131E+01    0.632E+00
DAV:  12    -0.433244597788E+03   -0.78709E-01   -0.16882E+00 12104   0.741E+00    0.280E+00
DAV:  13    -0.433337799252E+03   -0.93201E-01   -0.27257E-01 12184   0.520E+00    0.211E+00
DAV:  14    -0.433358907242E+03   -0.21108E-01   -0.97470E-02 11512   0.277E+00    0.111E+00
DAV:  15    -0.433355403658E+03    0.35036E-02   -0.30416E-02 11912   0.176E+00    0.640E-01
DAV:  16    -0.433353432376E+03    0.19713E-02   -0.19638E-02 11944   0.128E+00    0.466E-01
DAV:  17    -0.433354291193E+03   -0.85882E-03   -0.10010E-02 12128   0.779E-01    0.299E-01
DAV:  18    -0.433354219758E+03    0.71435E-04   -0.17175E-03 10088   0.552E-01    0.195E-01
DAV:  19    -0.433354221410E+03   -0.16516E-05   -0.84818E-04 10056   0.248E-01    0.146E-01
DAV:  20    -0.433354173155E+03    0.48255E-04   -0.49121E-04 10760   0.223E-01    0.622E-02
DAV:  21    -0.433354168534E+03    0.46212E-05   -0.98027E-05  8912   0.776E-02    0.384E-02
DAV:  22    -0.433354157634E+03    0.10900E-04   -0.23717E-05  5240   0.680E-02    0.173E-02
DAV:  23    -0.433354159228E+03   -0.15943E-05   -0.33997E-05  6464   0.404E-02
   1 F= -.43335416E+03 E0= -.43335416E+03  d E =-.864901E-30  mag=    11.9999

S8, as DFT relaxed it:
P1; a 9.772, b 11.771, c 11.857, α 107.5, β 97.9, γ 112.6
Zn 0.352 0.242 0.779
Zn 0.011 0.904 0.105
Zn 0.311 0.426 0.561
Cr 0.667 0.970 0.037
Cr 0.335 0.036 0.971
Cr 0.004 0.308 0.702
Cr 0.662 0.364 0.639
Cr 0.325 0.630 0.371
Cr 0.007 0.711 0.304
Cu 0.679 0.779 0.241
Cu 0.653 0.562 0.436
Cu 0.004 0.102 0.904
I 0.481 0.728 0.040
I 0.527 0.872 0.378
I 0.819 0.062 0.700
I 0.845 0.608 0.639
I 0.806 0.471 0.301
I 0.861 0.209 0.035
Br 0.505 0.263 0.976
Br 0.468 0.318 0.448
Br 0.511 0.667 0.564
Br 0.480 0.143 0.640
Br 0.469 0.923 0.847
Br 0.529 0.080 0.161
Br 0.195 0.140 0.097
Br 0.799 0.860 0.911
Br 0.818 0.669 0.110
Br 0.861 0.020 0.229
Br 0.802 0.259 0.514
Br 0.866 0.416 0.827
Br 0.530 0.471 0.771
Br 0.135 0.200 0.571
Br 0.151 0.405 0.367
Br 0.178 0.934 0.301
Br 0.150 0.001 0.778
Br 0.195 0.349 0.893
Br 0.149 0.814 0.965
Br 0.187 0.529 0.704
Br 0.138 0.593 0.181
Br 0.197 0.750 0.494
Br 0.869 0.817 0.426
Br 0.464 0.523 0.249
Zn has 6 Br at 2.48–2.82 Å; Cr has 6 I/Br at 2.50–2.75 Å; Cu has 5 or 6 I/Br at 2.47–2.84 Å.

The relaxation of S8 on the coarser k-mesh, printed by the script:
step   energy/eV  volume/Å³  force/(eV/Å)  pressure/GPa  cycles
   1   -649.6878   1120.191        0.1711         0.837      23
   2  -649.72972   1142.713        0.1746          0.45      17
   3  -649.75399    1150.15        0.0765         0.024      14
   4  -649.75638   1150.755        0.0218             0      14

VASP's OSZICAR for S8, on the final 3×3×2 k-mesh:
       N       E                     dE             d eps       ncg     rms          rms(c)
DAV:   1     0.694594730455E+04    0.69459E+04   -0.13633E+05  9876   0.205E+03
DAV:   2     0.128989332228E+04   -0.56561E+04   -0.53511E+04 12672   0.833E+02
DAV:   3    -0.333030266174E+03   -0.16229E+04   -0.15248E+04 16896   0.530E+02
DAV:   4    -0.679764965699E+03   -0.34673E+03   -0.32380E+03 18400   0.309E+02
DAV:   5    -0.750338642319E+03   -0.70574E+02   -0.67826E+02 18400   0.145E+02
DAV:   6    -0.764368428192E+03   -0.14030E+02   -0.13600E+02 18400   0.967E+01    0.514E+01
DAV:   7    -0.643764728780E+03    0.12060E+03   -0.14781E+02 16920   0.109E+02    0.251E+01
DAV:   8    -0.647879656268E+03   -0.41149E+01   -0.31342E+01 18168   0.400E+01    0.238E+01
DAV:   9    -0.649127267515E+03   -0.12476E+01   -0.75614E+00 17632   0.215E+01    0.163E+01
DAV:  10    -0.649499585026E+03   -0.37232E+00   -0.25295E+00 17336   0.143E+01    0.102E+01
DAV:  11    -0.649611612558E+03   -0.11203E+00   -0.25135E+00 17976   0.103E+01    0.367E+00
DAV:  12    -0.649750818056E+03   -0.13921E+00   -0.45776E-01 16192   0.782E+00    0.184E+00
DAV:  13    -0.649760701643E+03   -0.98836E-02   -0.14011E-01 18216   0.256E+00    0.142E+00
DAV:  14    -0.649760394727E+03    0.30692E-03   -0.31903E-02 17072   0.191E+00    0.604E-01
DAV:  15    -0.649759317848E+03    0.10769E-02   -0.24617E-02 18160   0.776E-01    0.373E-01
DAV:  16    -0.649759278907E+03    0.38941E-04   -0.46523E-03 18152   0.624E-01    0.227E-01
DAV:  17    -0.649759547101E+03   -0.26819E-03   -0.11831E-03 18352   0.277E-01    0.145E-01
DAV:  18    -0.649759553606E+03   -0.65043E-05   -0.35465E-04 12392   0.170E-01    0.510E-02
DAV:  19    -0.649759531020E+03    0.22586E-04   -0.10850E-04 12104   0.573E-02    0.330E-02
DAV:  20    -0.649759524551E+03    0.64694E-05   -0.30983E-05  8488   0.715E-02
   1 F= -.64975952E+03 E0= -.64975952E+03  d E =-.198382E-15  mag=    20.9995

S15, as DFT relaxed it:
P1; a 6.676, b 7.226, c 9.613, α 110.9, β 90.9, γ 115.8
Zn 0.801 0.110 0.107
Cr 0.598 0.705 0.696
Cr 0.399 0.305 0.298
Cu 0.202 0.911 0.900
I 0.169 0.517 0.752
I 0.031 0.902 0.650
Br 0.791 0.472 0.240
Br 0.365 0.923 0.150
Br 0.644 0.090 0.844
Br 0.997 0.116 0.335
Br 0.550 0.318 0.544
Br 0.452 0.693 0.448
Br 0.234 0.292 0.056
Br 0.746 0.710 0.940
Zn has 6 Br at 2.50–2.75 Å; Cr has 6 I/Br at 2.51–2.74 Å; Cu has 6 I/Br at 2.53–2.85 Å.

The relaxation of S15 on the coarser k-mesh, printed by the script:
step   energy/eV  volume/Å³  force/(eV/Å)  pressure/GPa  cycles
   1  -216.53297    372.364        0.1699         0.857      22
   2  -216.54704     379.85        0.1731         0.436      14
   3  -216.55601    381.782        0.0406         0.019      14
   4   -216.5567    381.742        0.0072         0.017      14

VASP's OSZICAR for S15, on the final 4×4×3 k-mesh:
       N       E                     dE             d eps       ncg     rms          rms(c)
DAV:   1     0.182253390111E+04    0.18225E+04   -0.49783E+04  9392   0.196E+03
DAV:   2     0.175600935172E+03   -0.16469E+04   -0.15578E+04 13456   0.827E+02
DAV:   3    -0.207764435591E+03   -0.38337E+03   -0.36250E+03 14920   0.383E+02
DAV:   4    -0.253507858175E+03   -0.45743E+02   -0.44535E+02 16504   0.148E+02
DAV:   5    -0.255998135389E+03   -0.24903E+01   -0.24132E+01 15000   0.353E+01
DAV:   6    -0.256280883513E+03   -0.28275E+00   -0.27666E+00 16128   0.122E+01    0.298E+01
DAV:   7    -0.215092243115E+03    0.41189E+02   -0.52880E+01 14944   0.996E+01    0.145E+01
DAV:   8    -0.216142080592E+03   -0.10498E+01   -0.56748E+00 16600   0.257E+01    0.128E+01
DAV:   9    -0.216419716239E+03   -0.27764E+00   -0.71392E-01 15768   0.775E+00    0.931E+00
DAV:  10    -0.216440798230E+03   -0.21082E-01   -0.85231E-01 16080   0.114E+01    0.371E+00
DAV:  11    -0.216549596113E+03   -0.10880E+00   -0.28713E-01 16024   0.458E+00    0.182E+00
DAV:  12    -0.216555328124E+03   -0.57320E-02   -0.53592E-02 12960   0.491E+00    0.870E-01
DAV:  13    -0.216556776328E+03   -0.14482E-02   -0.27763E-02 16152   0.114E+00    0.659E-01
DAV:  14    -0.216558149830E+03   -0.13735E-02   -0.81259E-03 13976   0.120E+00    0.247E-01
DAV:  15    -0.216557845658E+03    0.30417E-03   -0.20275E-03 14704   0.797E-01    0.112E-01
DAV:  16    -0.216558000539E+03   -0.15488E-03   -0.12870E-03 15936   0.264E-01    0.501E-02
DAV:  17    -0.216557960915E+03    0.39624E-04   -0.29680E-04 15720   0.232E-01    0.288E-02
DAV:  18    -0.216557962267E+03   -0.13516E-05   -0.63806E-05 14224   0.751E-02    0.142E-02
DAV:  19    -0.216557955845E+03    0.64213E-05   -0.23862E-06  6640   0.340E-02    0.785E-03
DAV:  20    -0.216557952789E+03    0.30566E-05   -0.35912E-06  6440   0.234E-02
   1 F= -.21655795E+03 E0= -.21655795E+03  d E =-.143205E-11  mag=     6.9999

S509, as DFT relaxed it:
P1; a 7.752, b 14.609, c 14.833, α 104.2, β 90.1, γ 103.6
Zn 0.330 0.853 0.753
Zn 0.330 0.603 0.752
Zn 0.330 0.353 0.752
Zn 0.330 0.103 0.753
Cr 0.015 0.873 0.994
Cr 0.003 0.749 0.502
Cr 0.016 0.623 0.993
Cr 0.003 0.499 0.502
Cr 0.015 0.373 0.993
Cr 0.002 0.249 0.502
Cr 0.013 0.123 0.994
Cr 0.002 0.999 0.502
Cu 0.678 0.647 0.257
Cu 0.677 0.398 0.257
Cu 0.674 0.147 0.257
Cu 0.674 0.896 0.257
I 0.460 0.751 0.288
I 0.697 0.603 0.076
I 0.460 0.503 0.288
I 0.696 0.356 0.075
I 0.459 0.254 0.287
I 0.695 0.104 0.076
I 0.458 0.002 0.287
I 0.696 0.852 0.076
Br 0.524 0.744 0.718
Br 0.130 0.540 0.102
Br 0.895 0.957 0.887
Br 0.969 0.702 0.328
Br 0.036 0.798 0.680
Br 0.311 0.892 0.921
Br 0.232 0.651 0.495
Br 0.775 0.848 0.513
Br 0.524 0.493 0.717
Br 0.127 0.290 0.102
Br 0.896 0.707 0.887
Br 0.968 0.452 0.328
Br 0.036 0.548 0.680
Br 0.312 0.642 0.920
Br 0.231 0.401 0.495
Br 0.775 0.599 0.513
Br 0.524 0.243 0.718
Br 0.128 0.040 0.102
Br 0.897 0.457 0.886
Br 0.966 0.201 0.328
Br 0.036 0.298 0.679
Br 0.311 0.392 0.920
Br 0.231 0.151 0.494
Br 0.775 0.349 0.513
Br 0.524 0.994 0.718
Br 0.131 0.790 0.102
Br 0.895 0.207 0.887
Br 0.966 0.951 0.328
Br 0.036 0.048 0.680
Br 0.310 0.142 0.921
Br 0.232 0.901 0.495
Br 0.774 0.098 0.513
Zn has 4 Br at 2.39–2.43 Å; Cr has 6 I/Br at 2.50–2.74 Å; Cu has 4 I/Br at 2.36–2.62 Å.

The relaxation of S509 on the coarser k-mesh, printed by the script:
step   energy/eV  volume/Å³  force/(eV/Å)  pressure/GPa  cycles
   1  -866.39666   1551.251        0.2156         0.569      22
   2  -866.41674   1578.321        0.2014         0.243      16
   3   -866.4938   1578.395         0.149         0.147      14
   4  -866.51351   1579.959        0.1107        -0.003      14
   5  -866.51073   1581.845         0.112        -0.048      15
   6  -866.51351   1579.959        0.1105        -0.015      23
   7  -866.48957   1604.938        0.1146        -0.274      16
   8  -866.51697       1579        0.0328         0.018      16

VASP's OSZICAR for S509, on the final 5×3×3 k-mesh:
       N       E                     dE             d eps       ncg     rms          rms(c)
DAV:   1     0.941016478326E+04    0.94102E+04   -0.17974E+05 29618   0.202E+03
DAV:   2     0.178643774458E+04   -0.76237E+04   -0.72267E+04 38820   0.819E+02
DAV:   3    -0.425656714132E+03   -0.22121E+04   -0.20780E+04 52470   0.541E+02
DAV:   4    -0.903086205268E+03   -0.47743E+03   -0.44585E+03 56488   0.311E+02
DAV:   5    -0.100102492673E+04   -0.97939E+02   -0.94150E+02 56488   0.141E+02
DAV:   6    -0.102069423541E+04   -0.19669E+02   -0.19053E+02 56488   0.101E+02    0.592E+01
DAV:   7    -0.858064267845E+03    0.16263E+03   -0.20562E+02 51344   0.109E+02    0.284E+01
DAV:   8    -0.864471907317E+03   -0.64076E+01   -0.47634E+01 55728   0.407E+01    0.255E+01
DAV:   9    -0.865925868665E+03   -0.14540E+01   -0.96505E+00 52112   0.237E+01    0.159E+01
DAV:  10    -0.866129771469E+03   -0.20390E+00   -0.40345E+00 52848   0.128E+01    0.101E+01
DAV:  11    -0.866365176351E+03   -0.23540E+00   -0.27710E+00 54712   0.881E+00    0.427E+00
DAV:  12    -0.866517677413E+03   -0.15250E+00   -0.65746E-01 49968   0.806E+00    0.247E+00
DAV:  13    -0.866519679579E+03   -0.20022E-02   -0.14042E-01 51192   0.291E+00    0.158E+00
DAV:  14    -0.866520389984E+03   -0.71040E-03   -0.60870E-02 52784   0.177E+00    0.114E+00
DAV:  15    -0.866518700920E+03    0.16891E-02   -0.44237E-02 52736   0.118E+00    0.665E-01
DAV:  16    -0.866519231691E+03   -0.53077E-03   -0.17622E-02 52872   0.904E-01    0.337E-01
DAV:  17    -0.866519868536E+03   -0.63685E-03   -0.69580E-03 52864   0.499E-01    0.169E-01
DAV:  18    -0.866519845603E+03    0.22933E-04   -0.15626E-03 50480   0.288E-01    0.849E-02
DAV:  19    -0.866519859252E+03   -0.13649E-04   -0.57362E-04 47960   0.120E-01    0.648E-02
DAV:  20    -0.866519845764E+03    0.13488E-04   -0.15086E-04 32480   0.963E-02
   1 F= -.86651985E+03 E0= -.86649845E+03  d E =-.427929E-01  mag=    22.3260

S493, as DFT relaxed it:
P1; a 7.740, b 14.316, c 14.675, α 90.0, β 76.3, γ 86.5
Zn 0.669 0.757 0.916
Zn 0.666 0.753 0.665
Zn 0.669 0.754 0.416
Zn 0.675 0.759 0.166
Cr 0.987 0.995 0.875
Cr 0.997 0.503 0.872
Cr 0.983 0.994 0.626
Cr 0.992 0.503 0.625
Cr 0.990 0.995 0.377
Cr 0.994 0.502 0.376
Cr 0.999 0.998 0.125
Cr 0.999 0.502 0.128
Cu 0.322 0.256 0.835
Cu 0.326 0.264 0.584
Cu 0.322 0.256 0.334
Cu 0.315 0.245 0.085
I 0.541 0.270 0.935
I 0.305 0.074 0.823
I 0.256 0.514 0.967
I 0.539 0.290 0.684
I 0.303 0.076 0.586
I 0.542 0.289 0.430
I 0.307 0.075 0.349
I 0.534 0.282 0.180
Br 0.474 0.722 0.816
Br 0.869 0.103 0.764
Br 0.111 0.890 0.985
Br 0.031 0.328 0.869
Br 0.962 0.681 0.879
Br 0.687 0.925 0.916
Br 0.764 0.495 0.779
Br 0.473 0.719 0.564
Br 0.869 0.103 0.516
Br 0.098 0.885 0.736
Br 0.030 0.327 0.621
Br 0.960 0.680 0.629
Br 0.686 0.922 0.662
Br 0.764 0.495 0.529
Br 0.222 0.515 0.719
Br 0.478 0.721 0.314
Br 0.883 0.106 0.266
Br 0.101 0.885 0.488
Br 0.031 0.327 0.373
Br 0.963 0.680 0.380
Br 0.692 0.922 0.411
Br 0.766 0.495 0.280
Br 0.222 0.514 0.473
Br 0.481 0.721 0.066
Br 0.885 0.106 0.013
Br 0.114 0.890 0.236
Br 0.031 0.326 0.122
Br 0.966 0.681 0.130
Br 0.698 0.927 0.162
Br 0.289 0.074 0.089
Br 0.775 0.495 0.028
Br 0.225 0.512 0.225
Zn has 4 Br at 2.39–2.43 Å; Cr has 6 I/Br at 2.49–2.74 Å; Cu has 4 I/Br at 2.35–2.70 Å.

The relaxation of S493 on the coarser k-mesh, printed by the script:
step   energy/eV  volume/Å³  force/(eV/Å)  pressure/GPa  cycles
   1  -866.25787   1569.342        0.3161          0.54      22
   2  -866.27024   1600.922        0.3173         0.196      15
   3  -866.33177   1597.821        0.2035         0.137      13
   4  -866.35735   1594.235        0.1253         0.083      16
   5  -866.37363   1594.021        0.0619        -0.005      14
   6  -866.38098   1592.278        0.0936        -0.038      15
   7  -866.38182   1588.716        0.0874         0.001      16
   8  -866.38428   1586.406        0.0302        -0.033      14
   9  -866.38277   1581.821        0.0299          0.11      18
  10  -866.38396   1585.425         0.021         0.101      15
  11  -866.38376   1596.987        0.0573        -0.004      14
  12  -866.38612    1594.22        0.0282        -0.117      15
  13  -866.30892   1565.271        0.3249         0.433      18
  14  -866.38389   1588.808        0.0217         0.098      13
  15  -866.38579   1590.337        0.0142         0.047      15
  16  -866.18619   1590.337        0.2251         0.073      28
  17   -866.1899   1562.384        0.2329         0.372      17
  18  -866.26274   1568.661        0.1938         0.249      21
  19  -866.30546   1571.081         0.211         0.181      14
  20  -866.33381   1576.783        0.1809         0.066      14
  21   -866.3427   1584.896        0.0836        -0.024      14
  22  -866.34706   1582.197        0.0839        -0.037      17
  23  -866.34737   1579.334        0.0605         0.006      16
  24  -866.35001    1576.72        0.0204         0.035      17

VASP's OSZICAR for S493, on the final 5×3×3 k-mesh:
       N       E                     dE             d eps       ncg     rms          rms(c)
DAV:   1     0.942445273041E+04    0.94245E+04   -0.17962E+05 29504   0.202E+03
DAV:   2     0.178742206281E+04   -0.76370E+04   -0.72403E+04 38780   0.820E+02
DAV:   3    -0.426834331896E+03   -0.22143E+04   -0.20799E+04 52430   0.543E+02
DAV:   4    -0.903025609093E+03   -0.47619E+03   -0.44477E+03 56488   0.310E+02
DAV:   5    -0.100093968312E+04   -0.97914E+02   -0.94058E+02 56488   0.140E+02
DAV:   6    -0.102054962261E+04   -0.19610E+02   -0.18993E+02 56488   0.101E+02    0.591E+01
DAV:   7    -0.857994086319E+03    0.16256E+03   -0.20476E+02 51400   0.109E+02    0.284E+01
DAV:   8    -0.864382704965E+03   -0.63886E+01   -0.48068E+01 55912   0.410E+01    0.253E+01
DAV:   9    -0.865812627793E+03   -0.14299E+01   -0.98961E+00 52000   0.241E+01    0.159E+01
DAV:  10    -0.866000931183E+03   -0.18830E+00   -0.51458E+00 51800   0.141E+01    0.102E+01
DAV:  11    -0.866193619667E+03   -0.19269E+00   -0.29267E+00 55208   0.104E+01    0.578E+00
DAV:  12    -0.866326706157E+03   -0.13309E+00   -0.11529E+00 47888   0.964E+00    0.304E+00
DAV:  13    -0.866352974015E+03   -0.26268E-01   -0.24043E-01 51112   0.404E+00    0.194E+00
DAV:  14    -0.866358899074E+03   -0.59251E-02   -0.12194E-01 52792   0.313E+00    0.121E+00
DAV:  15    -0.866356642612E+03    0.22565E-02   -0.60311E-02 51128   0.175E+00    0.731E-01
DAV:  16    -0.866357332111E+03   -0.68950E-03   -0.31231E-02 54088   0.117E+00    0.485E-01
DAV:  17    -0.866358184791E+03   -0.85268E-03   -0.11007E-02 49608   0.826E-01    0.242E-01
DAV:  18    -0.866358384411E+03   -0.19962E-03   -0.32933E-03 52144   0.372E-01    0.163E-01
DAV:  19    -0.866358375338E+03    0.90730E-05   -0.14131E-03 45904   0.249E-01    0.109E-01
DAV:  20    -0.866358444933E+03   -0.69595E-04   -0.78839E-04 49560   0.155E-01    0.792E-02
DAV:  21    -0.866358458779E+03   -0.13846E-04   -0.36487E-04 41600   0.118E-01    0.495E-02
DAV:  22    -0.866358441005E+03    0.17774E-04   -0.19562E-04 36344   0.785E-02    0.243E-02
DAV:  23    -0.866358447025E+03   -0.60208E-05   -0.97511E-05 31224   0.523E-02
   1 F= -.86635845E+03 E0= -.86632912E+03  d E =-.586451E-01  mag=    22.3116

S1574, as DFT relaxed it:
C2; a 6.540, b 19.198, c 6.624, α 90.0, β 103.8, γ 90.0
Zn 2a 0.500 0.159 0.000
Cr 2a 0.000 0.413 0.000
Cr 2a 0.000 0.223 0.000
Cu 2b 0.000 0.467 0.500
I 4c 0.730 0.010 0.261
Br 4c 0.241 0.132 0.207
Br 4c 0.741 0.419 0.224
Br 4c 0.230 0.222 0.746
Br 4c 0.215 0.318 0.211
Zn has 4 Br at 2.44–2.48 Å; Cr has 6 I/Br at 2.50–2.74 Å; Cu has 4 I/Br at 2.37–2.57 Å.

The relaxation of S1574 on the coarser k-mesh, printed by the script:
step   energy/eV  volume/Å³  force/(eV/Å)  pressure/GPa  cycles
   1  -216.51353    400.421        0.1143         0.542      20
   2  -216.51088    408.479        0.1143         0.274      16
   3  -216.52467    404.914        0.0308         -0.08      12
   4   -216.5265    403.845        0.0072         0.022      14

VASP's OSZICAR for S1574, on the final 4×4×3 k-mesh:
       N       E                     dE             d eps       ncg     rms          rms(c)
DAV:   1     0.183203053820E+04    0.18320E+04   -0.49490E+04  8936   0.192E+03
DAV:   2     0.178160519264E+03   -0.16539E+04   -0.15652E+04 12888   0.818E+02
DAV:   3    -0.208292084289E+03   -0.38645E+03   -0.36733E+03 14240   0.384E+02
DAV:   4    -0.253830349746E+03   -0.45538E+02   -0.44450E+02 15816   0.148E+02
DAV:   5    -0.256314310175E+03   -0.24840E+01   -0.23988E+01 14584   0.350E+01
DAV:   6    -0.256588140013E+03   -0.27383E+00   -0.26674E+00 15464   0.122E+01    0.297E+01
DAV:   7    -0.215050305630E+03    0.41538E+02   -0.50484E+01 14576   0.100E+02    0.147E+01
DAV:   8    -0.216159337550E+03   -0.11090E+01   -0.55889E+00 15736   0.251E+01    0.130E+01
DAV:   9    -0.216428989561E+03   -0.26965E+00   -0.76416E-01 15360   0.799E+00    0.931E+00
DAV:  10    -0.216421398653E+03    0.75909E-02   -0.79755E-01 15536   0.102E+01    0.337E+00
DAV:  11    -0.216524036119E+03   -0.10264E+00   -0.23010E-01 15576   0.427E+00    0.135E+00
DAV:  12    -0.216526003878E+03   -0.19678E-02   -0.29976E-02 12608   0.332E+00    0.872E-01
DAV:  13    -0.216526187620E+03   -0.18374E-03   -0.12656E-02 15680   0.991E-01    0.674E-01
DAV:  14    -0.216527469004E+03   -0.12814E-02   -0.85028E-03 14480   0.115E+00    0.212E-01
DAV:  15    -0.216527428408E+03    0.40597E-04   -0.12506E-03 14296   0.782E-01    0.873E-02
DAV:  16    -0.216527541157E+03   -0.11275E-03   -0.59461E-04 14952   0.210E-01    0.611E-02
DAV:  17    -0.216527511239E+03    0.29918E-04   -0.97682E-05 13616   0.204E-01    0.310E-02
DAV:  18    -0.216527515673E+03   -0.44345E-05   -0.13570E-04 13928   0.755E-02    0.169E-02
DAV:  19    -0.216527506882E+03    0.87917E-05   -0.11991E-05  7488   0.575E-02    0.103E-02
DAV:  20    -0.216527504931E+03    0.19505E-05   -0.39910E-06  6136   0.378E-02
   1 F= -.21652750E+03 E0= -.21652750E+03  d E =-.127397E-19  mag=     7.0000

Cu3I4, as DFT relaxed it:
P-43m; a 5.887, b 5.887, c 5.887, α 90.0, β 90.0, γ 90.0
Cu 3d 0.000 0.000 0.500
I 4e 0.744 0.256 0.744
Cu has 4 I at 2.57 Å.

The relaxation of Cu3I4 on the coarser k-mesh, printed by the script:
step   energy/eV  volume/Å³  force/(eV/Å)  pressure/GPa  cycles
   1  -130.53468    208.903        0.0394        -0.862      10
   2  -130.54547    204.753        0.0437         -0.21      15
   3  -130.54703    204.228        0.0065        -0.082      14
   4  -130.54671    203.665        0.0053         0.099      14
   5  -130.54705    203.975        0.0004        -0.037      15

VASP's OSZICAR for Cu3I4, on the final 6×6×6 k-mesh:
       N       E                     dE             d eps       ncg     rms          rms(c)
DAV:   1    -0.130785882322E+03   -0.13079E+03   -0.31794E+00  2416   0.184E+01    0.555E+00
DAV:   2    -0.130654269088E+03    0.13161E+00   -0.30546E+00  2304   0.344E+01    0.422E+00
DAV:   3    -0.130548185047E+03    0.10608E+00   -0.52748E-01  2452   0.126E+01    0.105E+00
DAV:   4    -0.130551646666E+03   -0.34616E-02   -0.36379E-02  2964   0.221E+00    0.374E-01
DAV:   5    -0.130550507962E+03    0.11387E-02   -0.64628E-03  2424   0.137E+00    0.112E-01
DAV:   6    -0.130550576195E+03   -0.68233E-04   -0.54403E-04  2304   0.147E-01    0.740E-02
DAV:   7    -0.130550574059E+03    0.21359E-05   -0.12242E-05  2292   0.300E-02    0.397E-02
DAV:   8    -0.130550567514E+03    0.65448E-05   -0.38673E-05  2296   0.107E-01    0.675E-03
DAV:   9    -0.130550568556E+03   -0.10422E-05   -0.57636E-06  1484   0.165E-02
   1 F= -.13055057E+03 E0= -.13053849E+03  d E =-.241589E-01

Cu5I7, as DFT relaxed it:
C2; a 13.110, b 5.899, c 9.238, α 90.0, β 98.2, γ 90.0
Cu 2a 0.000 0.426 0.000
Cu 4c 0.715 0.424 0.143
Cu 4c 0.641 0.932 0.431
I 4c 0.859 0.684 0.079
I 4c 0.568 0.670 0.216
I 4c 0.790 0.167 0.356
I 2b 0.000 0.686 0.500
Cu has 4 I at 2.53–2.58 Å.

The relaxation of Cu5I7 on the coarser k-mesh, printed by the script:
step   energy/eV  volume/Å³  force/(eV/Å)  pressure/GPa  cycles
   1  -225.62351    369.029        0.0271        -1.074      13
   2  -225.66111    361.696        0.0305        -0.644      15
   3   -225.6802    353.224        0.0095         0.106      14
   4  -225.67954    354.539        0.0049        -0.181      15
   5  -225.68003    353.598         0.003        -0.012      17

VASP's OSZICAR for Cu5I7, on the final 6×5×4 k-mesh:
       N       E                     dE             d eps       ncg     rms          rms(c)
DAV:   1    -0.226182402771E+03   -0.22618E+03   -0.63450E+00 12989   0.249E+01    0.814E+00
DAV:   2    -0.226043950857E+03    0.13845E+00   -0.64514E+00 11806   0.479E+01    0.767E+00
DAV:   3    -0.225848100738E+03    0.19585E+00   -0.38816E+00 11020   0.321E+01    0.468E+00
DAV:   4    -0.225686506259E+03    0.16159E+00   -0.73186E-01 12416   0.151E+01    0.175E+00
DAV:   5    -0.225715540224E+03   -0.29034E-01   -0.25749E-01 16084   0.737E+00    0.174E+00
DAV:   6    -0.225700677294E+03    0.14863E-01   -0.90803E-02 10646   0.697E+00    0.790E-01
DAV:   7    -0.225697109176E+03    0.35681E-02   -0.29859E-02 11076   0.355E+00    0.397E-01
DAV:   8    -0.225697369114E+03   -0.25994E-03   -0.84655E-03 12308   0.107E+00    0.202E-01
DAV:   9    -0.225697358895E+03    0.10219E-04   -0.16642E-03 10708   0.824E-01    0.744E-02
DAV:  10    -0.225697375860E+03   -0.16965E-04   -0.35253E-04 12597   0.284E-01    0.268E-02
DAV:  11    -0.225697380434E+03   -0.45743E-05   -0.91847E-05 11391   0.102E-01    0.182E-02
DAV:  12    -0.225697381287E+03   -0.85245E-06   -0.81113E-06  6148   0.241E-02
   1 F= -.22569738E+03 E0= -.22567781E+03  d E =-.391369E-01

Cu2I3, as DFT relaxed it:
Imm2; a 4.085, b 12.441, c 5.898, α 90.0, β 90.0, γ 90.0
Cu 4d 0.000 0.837 0.245
I 2a 0.000 0.000 0.499
I 4d 0.000 0.662 0.480
Cu has 4 I at 2.52–2.57 Å.

The relaxation of Cu2I3 on the coarser k-mesh, printed by the script:
step  energy/eV  volume/Å³  force/(eV/Å)  pressure/GPa  cycles
   1  -95.09626     158.56        0.0382        -1.183      11
   2    -95.114    155.409          0.04        -0.796      13
   3  -95.12865    150.357         0.021         0.027      13
   4  -95.12856    150.773        0.0057        -0.131      12
   5  -95.12889    150.369        0.0054        -0.105      14
   6  -95.12839     148.77        0.0049         0.206      12
   7  -95.12899    149.924        0.0018        -0.014      13
   8  -95.11548    149.924        0.0096         0.001      10
   9  -95.11104    146.945        0.0071         0.501      20
  10  -95.11598    149.883        0.0024         0.028      12

VASP's OSZICAR for Cu2I3, on the final 9×6×6 k-mesh:
       N       E                     dE             d eps       ncg     rms          rms(c)
DAV:   1    -0.952103898477E+02   -0.95210E+02   -0.15548E+00  7260   0.123E+01    0.362E+00
DAV:   2    -0.951890470634E+02    0.21343E-01   -0.11278E+00  7998   0.232E+01    0.293E+00
DAV:   3    -0.951232310306E+02    0.65816E-01   -0.26002E-01  7925   0.103E+01    0.868E-01
DAV:   4    -0.951255889582E+02   -0.23579E-02   -0.17943E-02  7859   0.784E-01    0.304E-01
DAV:   5    -0.951258201006E+02   -0.23114E-03   -0.63836E-03  7838   0.143E+00    0.228E-01
DAV:   6    -0.951254391146E+02    0.38099E-03   -0.19058E-03  7988   0.907E-01    0.327E-02
DAV:   7    -0.951254636422E+02   -0.24528E-04   -0.15944E-04  7588   0.687E-02    0.405E-02
DAV:   8    -0.951254622588E+02    0.13834E-05   -0.35502E-06  7396   0.190E-02
   1 F= -.95125462E+02 E0= -.95115999E+02  d E =-.189269E-01

CuI2, as DFT relaxed it:
C2/m; a 7.697, b 3.781, c 7.268, α 90.0, β 118.3, γ 90.0
Cu 2a 0.000 0.000 0.000
I 4i 0.499 0.000 0.752
Cu has 4 I at 2.61 Å.

The relaxation of CuI2 on the coarser k-mesh, printed by the script:
step  energy/eV  volume/Å³  force/(eV/Å)  pressure/GPa  cycles
   1  -59.62072     101.68        0.0871        -0.649      18
   2  -59.62932     99.656        0.0892        -0.574      14
   3  -59.65348     94.469        0.0777        -0.105      21
   4  -59.65228     92.163        0.0566         0.148      13
   5  -59.65364     93.104        0.0471        -0.233      13
   6  -59.65605     92.658        0.0231         0.015      11
   7  -59.65592     93.282        0.0153        -0.041      13
   8  -59.65614     93.107        0.0022        -0.037      12

VASP's OSZICAR for CuI2, on the final 10×9×5 k-mesh:
       N       E                     dE             d eps       ncg     rms          rms(c)
DAV:   1     0.101442130722E+03    0.10144E+03   -0.11929E+04 26416   0.968E+02
DAV:   2    -0.549291980097E+02   -0.15637E+03   -0.13841E+03 26126   0.204E+02
DAV:   3    -0.655916958896E+02   -0.10662E+02   -0.10502E+02 31012   0.623E+01
DAV:   4    -0.658767654468E+02   -0.28507E+00   -0.28479E+00 31728   0.110E+01
DAV:   5    -0.658830253853E+02   -0.62599E-02   -0.62586E-02 32478   0.148E+00
DAV:   6    -0.658833298707E+02   -0.30449E-03   -0.30448E-03 34676   0.292E-01    0.115E+01
DAV:   7    -0.597292643698E+02    0.61541E+01   -0.11782E+01 29076   0.513E+01    0.124E+01
DAV:   8    -0.596680742729E+02    0.61190E-01   -0.71336E-01 33226   0.133E+01    0.835E+00
DAV:   9    -0.596610570922E+02    0.70172E-02   -0.53282E-01 30166   0.156E+01    0.336E+00
DAV:  10    -0.596556016442E+02    0.54554E-02   -0.82967E-02 31130   0.263E+00    0.150E+00
DAV:  11    -0.596548238813E+02    0.77776E-03   -0.30765E-02 32152   0.358E+00    0.587E-01
DAV:  12    -0.596563911293E+02   -0.15672E-02   -0.61838E-03 28302   0.953E-01    0.255E-01
DAV:  13    -0.596567431406E+02   -0.35201E-03   -0.63087E-04 32608   0.279E-01    0.188E-01
DAV:  14    -0.596570230083E+02   -0.27987E-03   -0.61210E-04 29672   0.225E-01    0.879E-02
DAV:  15    -0.596571157777E+02   -0.92769E-04   -0.80330E-05 32794   0.115E-01    0.597E-02
DAV:  16    -0.596572437946E+02   -0.12802E-03   -0.15434E-04 32714   0.199E-01    0.331E-02
DAV:  17    -0.596572786863E+02   -0.34892E-04   -0.59898E-05 34002   0.981E-02    0.316E-02
DAV:  18    -0.596572920315E+02   -0.13345E-04   -0.93509E-06 32944   0.329E-02    0.293E-02
DAV:  19    -0.596573353822E+02   -0.43351E-04   -0.95447E-05 28762   0.118E-01    0.235E-02
DAV:  20    -0.596573576310E+02   -0.22249E-04   -0.67378E-05 36894   0.106E-01    0.110E-02
DAV:  21    -0.596573676937E+02   -0.10063E-04   -0.36486E-05 34686   0.727E-02    0.784E-03
DAV:  22    -0.596573720625E+02   -0.43688E-05   -0.11458E-05 34904   0.367E-02    0.600E-03
DAV:  23    -0.596573736464E+02   -0.15839E-05   -0.28468E-06 24550   0.217E-02    0.352E-03
DAV:  24    -0.596573738152E+02   -0.16879E-06   -0.20626E-06 18496   0.198E-02
   1 F= -.59657374E+02 E0= -.59652618E+02  d E =-.951197E-02  mag=    -0.0004

I7Br, as DFT relaxed it:
Cm; a 8.727, b 18.133, c 4.374, α 90.0, β 108.6, γ 90.0
I 4b 0.565 0.625 0.244
I 4b 0.559 0.878 0.247
I 2a 0.888 0.000 0.887
I 4b 0.736 0.754 0.596
Br 2a 0.391 0.000 0.913
I–I contacts of 2.87–2.94 Å; I–Br contacts of 2.80 Å.

The relaxation of I7Br on the coarser k-mesh, printed by the script:
step   energy/eV  volume/Å³  force/(eV/Å)  pressure/GPa  cycles
   1  -183.68007    352.691        0.0683        -0.383      10
   2   -183.7019    345.674        0.0616        -0.271       9
   3  -183.73387    335.187        0.0405         -0.13       9
   4  -183.73878    324.038        0.0197         0.082      11
   5  -183.74038     327.94        0.0019        -0.014       8

VASP's OSZICAR for I7Br, on the final 6×3×3 k-mesh:
       N       E                     dE             d eps       ncg     rms          rms(c)
DAV:   1    -0.183809897178E+03   -0.18381E+03   -0.18796E+00  2076   0.699E+00    0.320E+00
DAV:   2    -0.183756491461E+03    0.53406E-01   -0.19890E-01  2216   0.238E+00    0.266E+00
DAV:   3    -0.183748574823E+03    0.79166E-02   -0.64557E-02  2354   0.116E+00    0.113E+00
DAV:   4    -0.183749185472E+03   -0.61065E-03   -0.18373E-02  2288   0.660E-01    0.435E-01
DAV:   5    -0.183749111132E+03    0.74340E-04   -0.18491E-03  2370   0.247E-01    0.184E-01
DAV:   6    -0.183749081482E+03    0.29651E-04   -0.40584E-04  2404   0.913E-02    0.852E-02
DAV:   7    -0.183749077311E+03    0.41704E-05   -0.52492E-05  2434   0.291E-02    0.590E-02
DAV:   8    -0.183749082575E+03   -0.52641E-05   -0.87534E-06  2354   0.143E-02    0.226E-02
DAV:   9    -0.183749083283E+03   -0.70790E-06   -0.55211E-06  1874   0.116E-02
   1 F= -.18374908E+03 E0= -.18374908E+03  d E =-.699438E-16

CuI2Br, as DFT relaxed it:
P21/m; a 4.070, b 11.995, c 5.247, α 90.0, β 102.1, γ 90.0
Cu 2e 0.900 0.250 0.601
I 4f 0.832 0.423 0.315
Br 2e 0.468 0.250 0.871
Cu has 4 I/Br at 2.44–2.54 Å; I–I contacts of 2.82 Å.

The relaxation of CuI2Br on the coarser k-mesh, printed by the script:
step   energy/eV  volume/Å³  force/(eV/Å)  pressure/GPa  cycles
   1  -145.94832    264.417        0.1145        -0.523      11
   2  -145.95531    259.161        0.1244          -0.1      14
   3  -145.97979    257.596        0.0542         0.088      11
   4  -146.00276    255.819        0.1031          0.06      12
   5  -146.01742    253.813        0.1707         0.007      12
   6  -146.03109    253.217        0.1405         0.003      11
   7  -146.04447    254.024         0.074        -0.124      12
   8  -146.05727     251.42        0.0283        -0.093      13
   9  -146.05874    250.609        0.0337          0.06      11
  10  -146.05923     250.48        0.0073        -0.027      12

VASP's OSZICAR for CuI2Br, on the final 6×5×2 k-mesh:
       N       E                     dE             d eps       ncg     rms          rms(c)
DAV:   1    -0.146245629931E+03   -0.14625E+03   -0.27633E+00  3662   0.170E+01    0.531E+00
DAV:   2    -0.146209997959E+03    0.35632E-01   -0.23101E+00  4200   0.334E+01    0.462E+00
DAV:   3    -0.146056751579E+03    0.15325E+00   -0.64569E-01  4236   0.154E+01    0.152E+00
DAV:   4    -0.146059772930E+03   -0.30214E-02   -0.63269E-02  4444   0.361E+00    0.450E-01
DAV:   5    -0.146059291894E+03    0.48104E-03   -0.80209E-03  4234   0.874E-01    0.204E-01
DAV:   6    -0.146059169574E+03    0.12232E-03   -0.10189E-03  4738   0.338E-01    0.124E-01
DAV:   7    -0.146059252933E+03   -0.83359E-04   -0.45829E-04  4474   0.344E-01    0.817E-02
DAV:   8    -0.146059206183E+03    0.46750E-04   -0.16835E-04  3908   0.284E-01    0.907E-03
DAV:   9    -0.146059209635E+03   -0.34522E-05   -0.32980E-05  3262   0.247E-02    0.104E-02
DAV:  10    -0.146059208949E+03    0.68654E-06   -0.11088E-06  1874   0.198E-02
   1 F= -.14605921E+03 E0= -.14605921E+03  d E =-.551851E-19

Cu3I3Br, as DFT relaxed it:
P63/m; a 11.134, b 11.134, c 3.992, α 90.0, β 90.0, γ 120.0
Cu 6h 0.494 0.577 0.750
I 6h 0.970 0.661 0.750
Br 2d 0.333 0.667 0.750
Cu has 4 I/Br at 2.44–2.59 Å.

The relaxation of Cu3I3Br on the coarser k-mesh, printed by the script:
step   energy/eV  volume/Å³  force/(eV/Å)  pressure/GPa  cycles
   1  -238.77654    444.687        0.0838        -0.688      11
   2  -238.79779    435.848        0.0829        -0.426      16
   3  -238.80972    428.563        0.0124         0.029      15

VASP's OSZICAR for Cu3I3Br, on the final 8×4×4 k-mesh:
       N       E                     dE             d eps       ncg     rms          rms(c)
DAV:   1    -0.239412364129E+03   -0.23941E+03   -0.72796E+00  4640   0.252E+01    0.902E+00
DAV:   2    -0.239027083819E+03    0.38528E+00   -0.72156E+00  4144   0.429E+01    0.674E+00
DAV:   3    -0.238802629786E+03    0.22445E+00   -0.13036E+00  4104   0.158E+01    0.190E+00
DAV:   4    -0.238813504201E+03   -0.10874E-01   -0.14695E-01  5248   0.347E+00    0.580E-01
DAV:   5    -0.238810676131E+03    0.28281E-02   -0.32089E-02  4312   0.232E+00    0.249E-01
DAV:   6    -0.238810908738E+03   -0.23261E-03   -0.31826E-03  4480   0.270E-01    0.226E-01
DAV:   7    -0.238810919199E+03   -0.10461E-04   -0.37293E-04  5056   0.131E-01    0.186E-01
DAV:   8    -0.238810973573E+03   -0.54374E-04   -0.21826E-04  4720   0.829E-02    0.127E-01
DAV:   9    -0.238810932719E+03    0.40853E-04   -0.59151E-05  4360   0.953E-02    0.396E-02
DAV:  10    -0.238810934110E+03   -0.13903E-05   -0.13126E-05  3024   0.165E-02
   1 F= -.23881093E+03 E0= -.23878494E+03  d E =-.519808E-01

Cu5I3Br3, as DFT relaxed it:
Pmm2; a 4.070, b 12.130, c 5.813, α 90.0, β 90.0, γ 90.0
Cu 2g 0.000 0.141 0.022
Cu 1b 0.000 0.500 0.982
Cu 2h 0.500 0.683 0.484
I 2g 0.000 0.679 0.754
I 1d 0.500 0.500 0.254
Br 2h 0.500 0.156 0.250
Br 1a 0.000 0.000 0.746
Cu has 4 I/Br at 2.34–2.68 Å.

The relaxation of Cu5I3Br3 on the coarser k-mesh, printed by the script:
step   energy/eV  volume/Å³  force/(eV/Å)  pressure/GPa  cycles
   1  -167.97979    295.829        0.1207        -0.776      12
   2  -167.99897    289.951        0.1281        -0.252      15
   3  -168.00688    287.004        0.0186        -0.032      15

VASP's OSZICAR for Cu5I3Br3, on the final 8×6×3 k-mesh:
       N       E                     dE             d eps       ncg     rms          rms(c)
DAV:   1    -0.168598724862E+03   -0.16860E+03   -0.57128E+00  8504   0.302E+01    0.803E+00
DAV:   2    -0.168676797499E+03   -0.78073E-01   -0.72447E+00  7256   0.588E+01    0.799E+00
DAV:   3    -0.167991975553E+03    0.68482E+00   -0.18264E+00  6732   0.326E+01    0.183E+00
DAV:   4    -0.168021813241E+03   -0.29838E-01   -0.44276E-01  6928   0.773E+00    0.161E+00
DAV:   5    -0.168026052627E+03   -0.42394E-02   -0.12885E-01  6368   0.498E+00    0.674E-01
DAV:   6    -0.168027080805E+03   -0.10282E-02   -0.23000E-02  9288   0.134E+00    0.457E-01
DAV:   7    -0.168026122264E+03    0.95854E-03   -0.39402E-03  8072   0.118E+00    0.173E-01
DAV:   8    -0.168026122148E+03    0.11680E-06   -0.96809E-04  8640   0.521E-01    0.144E-01
DAV:   9    -0.168026134010E+03   -0.11862E-04   -0.15742E-04  7528   0.188E-01    0.102E-01
DAV:  10    -0.168026122589E+03    0.11421E-04   -0.88773E-05  6840   0.164E-01    0.467E-02
DAV:  11    -0.168026121426E+03    0.11629E-05   -0.22460E-05  6552   0.508E-02
   1 F= -.16802612E+03 E0= -.16800986E+03  d E =-.325265E-01

CuBr2, as DFT relaxed it:
C2/m; a 7.055, b 3.503, c 6.884, α 90.0, β 117.7, γ 90.0
Cu 2a 0.000 0.000 0.000
Br 4i 0.225 0.500 0.240
Cu has 4 Br at 2.42 Å.

The relaxation of CuBr2 on the coarser k-mesh, printed by the script:
step  energy/eV  volume/Å³  force/(eV/Å)  pressure/GPa  cycles
   1  -37.89546     78.397        0.0216        -0.118      17
   2   -37.8977     76.834        0.0308         0.166      14
   3  -37.92227     74.345        0.0219         0.507      13
   4  -37.92831     74.456        0.0107         0.219      13
   5  -37.92833     76.244        0.0261        -0.154      13
   6  -37.92964     75.705        0.0078        -0.051      12
   7  -37.92962     75.083        0.0052         0.041      12
   8  -37.92973     75.337        0.0012         0.019      11

VASP's OSZICAR for CuBr2, on the final 8×7×4 k-mesh:
       N       E                     dE             d eps       ncg     rms          rms(c)
DAV:   1     0.140561886198E+03    0.14056E+03   -0.12839E+04 13328   0.100E+03
DAV:   2    -0.317416086203E+02   -0.17230E+03   -0.15398E+03 13338   0.223E+02
DAV:   3    -0.447636564035E+02   -0.13022E+02   -0.12809E+02 15480   0.716E+01
DAV:   4    -0.451002778522E+02   -0.33662E+00   -0.33623E+00 15244   0.121E+01
DAV:   5    -0.451070970770E+02   -0.68192E-02   -0.68171E-02 15730   0.156E+00
DAV:   6    -0.451074582449E+02   -0.36117E-03   -0.36115E-03 17134   0.327E-01    0.107E+01
DAV:   7    -0.379341328614E+02    0.71733E+01   -0.11941E+01 14646   0.492E+01    0.123E+01
DAV:   8    -0.379536556370E+02   -0.19523E-01   -0.59843E-01 14882   0.914E+00    0.873E+00
DAV:   9    -0.379337946084E+02    0.19861E-01   -0.31861E-01 14472   0.954E+00    0.273E+00
DAV:  10    -0.379247707634E+02    0.90238E-02   -0.35876E-02 18272   0.410E+00    0.889E-01
DAV:  11    -0.379308113630E+02   -0.60406E-02   -0.10982E-02 15770   0.919E-01    0.377E-01
DAV:  12    -0.379303386117E+02    0.47275E-03   -0.43831E-03 17046   0.195E+00    0.247E-01
DAV:  13    -0.379307400968E+02   -0.40149E-03   -0.13159E-03 16576   0.787E-01    0.117E-01
DAV:  14    -0.379308633857E+02   -0.12329E-03   -0.42967E-04 17596   0.231E-01    0.252E-02
DAV:  15    -0.379308602528E+02    0.31329E-05   -0.24870E-05 14008   0.475E-02    0.167E-02
DAV:  16    -0.379308597163E+02    0.53646E-06   -0.15847E-05 14902   0.613E-02    0.398E-03
DAV:  17    -0.379308595946E+02    0.12174E-06   -0.11544E-06  9860   0.665E-03
   1 F= -.37930860E+02 E0= -.37930860E+02  d E =-.198535E-08  mag=     1.0000

ZnI2, as DFT relaxed it:
P42/nmc (origin choice 1); a 4.166, b 4.166, c 12.411, α 90.0, β 90.0, γ 90.0
Zn 2b 0.000 0.000 0.500
I 4d 0.500 0.000 0.129
Zn has 4 I at 2.63 Å.

The relaxation of ZnI2 on the coarser k-mesh, printed by the script:
step   energy/eV  volume/Å³  force/(eV/Å)  pressure/GPa  cycles
   1  -118.32375    224.837        0.0446        -0.322      12
   2  -118.33454     220.36         0.048        -0.074      14
   3  -118.33883    215.457        0.0029         0.021      16

VASP's OSZICAR for ZnI2, on the final 6×6×2 k-mesh:
       N       E                     dE             d eps       ncg     rms          rms(c)
DAV:   1    -0.118426712677E+03   -0.11843E+03   -0.17037E+00  2600   0.248E+01    0.250E+00
DAV:   2    -0.118374204521E+03    0.52508E-01   -0.43276E-01  2336   0.213E+01    0.152E+00
DAV:   3    -0.118376528460E+03   -0.23239E-02   -0.19949E-02  2720   0.376E+00    0.691E-01
DAV:   4    -0.118376239557E+03    0.28890E-03   -0.27633E-03  2240   0.589E-01    0.597E-02
DAV:   5    -0.118376226224E+03    0.13333E-04   -0.20569E-04  2624   0.254E-01    0.759E-02
DAV:   6    -0.118376227522E+03   -0.12982E-05   -0.12685E-05  2296   0.236E-02
   1 F= -.11837623E+03 E0= -.11837623E+03  d E =-.163106E-11
